# A search for the easiest hydrolysis for F1-1: K6Rb6Tl6Hg7Au7F32

Its self-consistent runs, the preliminary ones and those for corrections included. Energies and band edges depend on the program, functional, cutoff and k-points
| Program | Functional | Cutoff (eV) | Cell | Å³/atom | k-points | Energy (eV) | Pressure (GPa) | Largest force (eV/Å) |
| --- | --- | --- | --- | --- | --- | --- | --- | --- |
| VASP | r2scan+rvv10 (spin) | 500 | Hg10Au12 | 20.494 | 6 | −1080.06531 |  | 0.0556 |
| VASP | r2scan+rvv10 | 600 | Hg10Au12 | 19.959 | 6 | −1080.37821 | 0.065 | 0.0091 |
| VASP | r2scan+rvv10 (spin) | 500 | Hg10Au12 | 19.959 | 15 | −1080.23804 |  | 0.0231 |
| VASP | r2scan+rvv10 | 500 | Hg10Au12 | 19.959 | 15 | −1080.23803 |  | 0.0203 |
| VASP | r2scan+rvv10 | 600 | Hg10Au12 | 19.959 | 21 | −1080.43556 | 0.022 | 0.0269 |
| VASP | r2scan+rvv10 (spin) | 500 | Hg2F2 | 18.699 | 12 | −108.46043 |  | 0.0770 |
| VASP | r2scan+rvv10 | 600 | Hg2F2 | 17.848 | 9 | −108.48273 | −0.116 | 0.0014 |
| VASP | r2scan+rvv10 | 600 | Hg2F2 | 17.848 | 34 | −108.48373 | 0.029 | 0.0025 |
| VASP | r2scan+rvv10 (spin) | 500 | Tl4F4 | 21.584 | 12 | −236.75973 |  | 0.0408 |
| VASP | r2scan+rvv10 | 600 | Tl4F4 | 20.552 | 10 | −236.77551 | −0.010 | 0.0044 |
| VASP | r2scan+rvv10 | 600 | Tl4F4 | 20.552 | 30 | −236.77499 | −0.029 | 0.0035 |
| VASP | r2scan+rvv10 (spin) | 500 | K8Tl4F20 | 15.714 | 6 | −416.19627 |  | 0.0569 |
| VASP | r2scan+rvv10 | 600 | K8Tl4F20 | 15.334 | 5 | −416.13934 | 0.049 | 0.0068 |
| VASP | r2scan+rvv10 | 600 | K8Tl4F20 | 15.334 | 16 | −416.14066 | 0.013 | 0.0072 |
| VASP | r2scan+rvv10 (spin) | 500 | K2Rb4Tl2F12 | 19.574 | 8 | −272.55321 |  | 0.0869 |
| VASP | r2scan+rvv10 | 600 | K2Rb4Tl2F12 | 19.142 | 5 | −272.49736 | −0.005 | 0.0040 |
| VASP | r2scan+rvv10 | 600 | K2Rb4Tl2F12 | 19.142 | 22 | −272.49731 | 0.004 | 0.0039 |
| VASP | r2scan+rvv10 | 600 | O1H2 | 650.000 | 1 | −15.06425 | −0.002 | 0.0013 |
| VASP | r2scan+rvv10 | 600 | O1H2 | 650.000 | 1 | −15.06427 | −0.002 | 0.0012 |
| VASP | r2scan+rvv10 | 600 | F1H1 | 975.000 | 1 | −9.02222 | 0.001 | 0.0004 |
| VASP | r2scan+rvv10 (spin) | 500 | Hg4O4 | 16.745 | 16 | −221.33204 |  | 0.0650 |
| VASP | r2scan+rvv10 | 600 | Hg4O4 | 16.084 | 10 | −221.40338 | 0.040 | 0.0021 |
| VASP | r2scan+rvv10 | 600 | Hg4O4 | 16.084 | 36 | −221.39152 | 0.082 | 0.0040 |
| VASP | r2scan+rvv10 (spin) | 500 | K2H2F4 | 13.261 | 12 | −54.07195 |  | 0.0309 |
| VASP | r2scan+rvv10 | 600 | K2H2F4 | 12.901 | 6 | −54.07648 | −0.040 | 0.0011 |
| VASP | r2scan+rvv10 | 600 | K2H2F4 | 12.901 | 27 | −54.07661 | −0.019 | 0.0011 |
